# More states and competing phases in DFT: KTlV6Ag2Au2O18

DFT here is VASP in r²SCAN+rVV10.

KTlV4AgAuO12, as DFT relaxed it:
Cm; a 16.556, b 3.560, c 9.195, α 90.0, β 98.0, γ 90.0
K 2a 0.024 0.000 0.517
Tl 2a 0.443 0.500 0.092
V 2a 0.309 0.000 0.358
V 2a 0.147 0.500 0.284
V 2a 0.239 0.500 0.629
V 2a 0.390 0.000 0.720
Ag 2a 0.231 0.000 0.974
Au 2a 0.075 0.500 0.921
O 2a 0.369 0.500 0.671
O 2a 0.147 0.500 0.527
O 2a 0.329 0.000 0.186
O 2a 0.495 0.000 0.738
O 2a 0.177 0.000 0.316
O 2a 0.048 0.500 0.281
O 2a 0.276 0.500 0.384
O 2a 0.400 0.000 0.460
O 2a 0.271 0.000 0.606
O 2a 0.160 0.500 0.098
O 2a 0.368 0.000 0.887
O 2a 0.222 0.500 0.801
K has 9 O at 2.70–3.11 Å; Tl has 6 O at 2.76–2.89 Å; V has 4 or 5 O at 1.63–2.18 Å, not counting any longer bonds; Ag has 6 O at 2.35–2.50 Å; Au has 2 O at 1.99–2.01 Å.

The relaxation of KTlV4AgAuO12 on the coarser k-mesh, printed by the script:
step   energy/eV  volume/Å³  force/(eV/Å)  pressure/GPa  cycles
   1  -303.36124    270.377        0.4047        -0.826      13
   2  -303.33946    264.991        0.4048          0.46      13
   3   -303.3643    266.185        0.1886         0.678      14
   4  -303.36809    267.596        0.4351         0.399      14
   5  -303.36306    270.454         0.168        -0.619      14
   6  -303.38875    268.518        0.1028        -0.038      14
   7  -303.39033    268.294        0.0437         0.069      13
   8  -303.39093    268.378        0.0067         0.006      14

VASP's OSZICAR for KTlV4AgAuO12, on the final 7×3×3 k-mesh:
       N       E                     dE             d eps       ncg     rms          rms(c)
DAV:   1    -0.304860538913E+03   -0.30486E+03   -0.61732E+00 13568   0.417E+01    0.918E+00
DAV:   2    -0.305747278871E+03   -0.88674E+00   -0.70771E+00 13784   0.590E+01    0.150E+01
DAV:   3    -0.303400344092E+03    0.23469E+01   -0.28432E+00 13256   0.436E+01    0.279E+00
DAV:   4    -0.303392091515E+03    0.82526E-02   -0.41616E-01 14576   0.678E+00    0.198E+00
DAV:   5    -0.303397542013E+03   -0.54505E-02   -0.85787E-02 14000   0.484E+00    0.111E+00
DAV:   6    -0.303389932027E+03    0.76100E-02   -0.23498E-02 13640   0.338E+00    0.475E-01
DAV:   7    -0.303387726798E+03    0.22052E-02   -0.79972E-03 14192   0.150E+00    0.119E-01
DAV:   8    -0.303387782865E+03   -0.56067E-04   -0.13095E-03 14512   0.559E-01    0.897E-02
DAV:   9    -0.303387739829E+03    0.43036E-04   -0.19626E-04 13816   0.266E-01    0.572E-02
DAV:  10    -0.303387728520E+03    0.11309E-04   -0.46091E-05 10792   0.817E-02    0.306E-02
DAV:  11    -0.303387723222E+03    0.52979E-05   -0.10716E-05  6720   0.525E-02
   1 F= -.30338772E+03 E0= -.30338772E+03  d E =-.142832E-44

TlAu3O6, as DFT relaxed it:
C2/m; a 10.558, b 6.733, c 4.063, α 90.0, β 101.9, γ 90.0
Tl 2b 0.000 0.500 0.000
Au 4f 0.750 0.750 0.500
Au 2a 0.000 0.000 0.000
O 8j 0.127 0.783 0.062
O 4i 0.850 0.500 0.463
Tl has 8 O at 2.31–2.70 Å; Au has 4 O at 1.97–2.01 Å.

The relaxation of TlAu3O6 on the coarser k-mesh, printed by the script:
step   energy/eV  volume/Å³  force/(eV/Å)  pressure/GPa  cycles
   1  -239.28696    145.876        0.0952        -1.221       8
   2  -239.30989    142.957        0.1054        -0.227      10
   3  -239.33036    141.869        0.0892         -0.07      11
   4   -239.3402    141.072        0.0774         0.033      11
   5  -239.34136    141.156        0.0258         0.008      10
   6  -239.34175    141.315        0.0041        -0.044      10

VASP's OSZICAR for TlAu3O6, on the final 6×4×4 k-mesh:
       N       E                     dE             d eps       ncg     rms          rms(c)
DAV:   1    -0.239351158293E+03   -0.23935E+03   -0.23503E+00  8040   0.192E+01    0.767E+00
DAV:   2    -0.239340094762E+03    0.11064E-01   -0.13760E-01  8928   0.472E+00    0.442E+00
DAV:   3    -0.239341476527E+03   -0.13818E-02   -0.20084E-02  8712   0.222E+00    0.125E+00
DAV:   4    -0.239341379240E+03    0.97286E-04   -0.29935E-03  8720   0.853E-01    0.134E-01
DAV:   5    -0.239341204851E+03    0.17439E-03   -0.96241E-04  8760   0.438E-01    0.607E-02
DAV:   6    -0.239341213860E+03   -0.90093E-05   -0.98420E-05  8192   0.144E-01    0.380E-02
DAV:   7    -0.239341220703E+03   -0.68424E-05   -0.83960E-06  4848   0.557E-02    0.131E-02
DAV:   8    -0.239341221810E+03   -0.11077E-05   -0.44389E-06  4056   0.231E-02
   1 F= -.23934122E+03 E0= -.23934122E+03  d E =-.287271E-31

TlV3O8, as DFT relaxed it:
P21/m; a 4.974, b 8.304, c 7.677, α 90.0, β 96.9, γ 90.0
Tl 2e 0.038 0.250 0.935
V 4f 0.440 0.947 0.688
V 2e 0.071 0.250 0.422
O 4f 0.885 0.402 0.262
O 4f 0.427 0.931 0.165
O 2e 0.131 0.750 0.432
O 4f 0.686 0.587 0.506
O 2e 0.414 0.250 0.239
Tl has 10 O at 2.79–3.30 Å; V has 5 O at 1.59–1.98 Å, not counting any longer bonds.

The relaxation of TlV3O8 on the coarser k-mesh, printed by the script:
step   energy/eV  volume/Å³  force/(eV/Å)  pressure/GPa  cycles
   1  -349.24377    325.617        0.8775        -3.103      11
   2  -349.27264    319.137         0.893        -2.664      14
   3   -349.3371    312.127         0.086         0.453      14
   4  -349.34483    315.298        0.0405        -0.002      16
   5  -349.34488    314.765         0.007        -0.048      13

VASP's OSZICAR for TlV3O8, on the final 5×3×3 k-mesh:
       N       E                     dE             d eps       ncg     rms          rms(c)
DAV:   1    -0.349431813986E+03   -0.34943E+03   -0.50467E+00  7608   0.230E+01    0.280E+00
DAV:   2    -0.349485974952E+03   -0.54161E-01   -0.81185E-01  7880   0.166E+01    0.355E+00
DAV:   3    -0.349345211442E+03    0.14076E+00   -0.20004E-01  7856   0.972E+00    0.107E+00
DAV:   4    -0.349348349107E+03   -0.31377E-02   -0.89565E-02  8240   0.223E+00    0.413E-01
DAV:   5    -0.349347556201E+03    0.79291E-03   -0.10700E-02  8088   0.158E+00    0.266E-01
DAV:   6    -0.349347140393E+03    0.41581E-03   -0.19489E-03  7864   0.824E-01    0.157E-01
DAV:   7    -0.349347209976E+03   -0.69583E-04   -0.86418E-04  8264   0.334E-01    0.515E-02
DAV:   8    -0.349347183735E+03    0.26241E-04   -0.12007E-04  6880   0.139E-01    0.166E-02
DAV:   9    -0.349347183495E+03    0.24010E-06   -0.57188E-05  6472   0.603E-02
   1 F= -.34934718E+03 E0= -.34934718E+03  d E =-.261782E-13

K3V5O14, as DFT relaxed it:
P31m; a 8.648, b 8.648, c 4.854, α 90.0, β 90.0, γ 120.0
K 3c 0.611 0.611 0.987
V 2b 0.667 0.333 0.463
V 3c 0.229 0.229 0.476
O 2b 0.667 0.333 0.798
O 3c 0.248 0.248 0.804
O 3c 0.831 0.831 0.404
O 6d 0.293 0.461 0.343
K has 10 O at 2.78–3.27 Å; V has 4 or 5 O at 1.60–1.91 Å, not counting any longer bonds.

The relaxation of K3V5O14 on the coarser k-mesh, printed by the script:
step   energy/eV  volume/Å³  force/(eV/Å)  pressure/GPa  cycles
   1  -240.87678     326.56        0.8248        -2.863      12
   2  -240.90912    320.893        0.7929        -2.276      12
   3  -240.95107    315.089        0.3154          -0.8      12
   4  -240.95736    314.419        0.0123         0.001      14

VASP's OSZICAR for K3V5O14, on the final 5×3×3 k-mesh:
       N       E                     dE             d eps       ncg     rms          rms(c)
DAV:   1    -0.245391466155E+03   -0.24539E+03   -0.87209E+00  4596   0.734E+01    0.138E+01
DAV:   2    -0.243912299396E+03    0.14792E+01   -0.11630E+01  4752   0.751E+01    0.158E+01
DAV:   3    -0.241027547048E+03    0.28848E+01   -0.32985E+00  4368   0.566E+01    0.278E+00
DAV:   4    -0.240962291633E+03    0.65255E-01   -0.74539E-01  4848   0.966E+00    0.106E+00
DAV:   5    -0.240957776542E+03    0.45151E-02   -0.59128E-02  4864   0.312E+00    0.503E-01
DAV:   6    -0.240957992913E+03   -0.21637E-03   -0.12036E-02  4984   0.157E+00    0.332E-01
DAV:   7    -0.240957511834E+03    0.48108E-03   -0.22073E-03  4800   0.894E-01    0.209E-01
DAV:   8    -0.240957404570E+03    0.10726E-03   -0.90252E-04  4928   0.432E-01    0.109E-01
DAV:   9    -0.240957552047E+03   -0.14748E-03   -0.55430E-04  4728   0.458E-01    0.102E-01
DAV:  10    -0.240957396105E+03    0.15594E-03   -0.14707E-04  4400   0.297E-01    0.134E-02
DAV:  11    -0.240957398955E+03   -0.28504E-05   -0.48270E-05  3848   0.652E-02
   1 F= -.24095740E+03 E0= -.24095740E+03  d E =-.182246E-13

Tl3V5O14, as DFT relaxed it:
P31m; a 8.695, b 8.695, c 4.948, α 90.0, β 90.0, γ 120.0
Tl 3c 0.387 0.387 0.777
V 2b 0.667 0.333 0.297
V 3c 0.228 0.000 0.289
O 2b 0.333 0.667 0.967
O 3c 0.756 0.756 0.967
O 3c 0.168 0.168 0.362
O 6d 0.539 0.707 0.414
Tl has 10 O at 2.80–3.34 Å; V has 4 or 5 O at 1.60–1.92 Å, not counting any longer bonds.

The relaxation of Tl3V5O14 on the coarser k-mesh, printed by the script:
step   energy/eV  volume/Å³  force/(eV/Å)  pressure/GPa  cycles
   1  -367.44803    336.934        0.8051         -2.75      10
   2  -367.48398    330.967        0.7546         -2.11      12
   3  -367.52297    325.702        0.3998        -1.036      12
   4  -367.53053    322.274        0.0765          0.05      13
   5  -367.53418    323.152         0.052         0.064      12
   6  -367.53484    323.972        0.0157        -0.084      13

VASP's OSZICAR for Tl3V5O14, on the final 5×3×3 k-mesh:
       N       E                     dE             d eps       ncg     rms          rms(c)
DAV:   1    -0.368787030346E+03   -0.36879E+03   -0.87514E+00  4856   0.353E+01    0.926E+00
DAV:   2    -0.368990530915E+03   -0.20350E+00   -0.88123E+00  5192   0.555E+01    0.923E+00
DAV:   3    -0.367561679737E+03    0.14289E+01   -0.19962E+00  5136   0.262E+01    0.197E+00
DAV:   4    -0.367532751576E+03    0.28928E-01   -0.35365E-01  5448   0.595E+00    0.778E-01
DAV:   5    -0.367534419262E+03   -0.16677E-02   -0.11109E-01  5384   0.278E+00    0.468E-01
DAV:   6    -0.367534844392E+03   -0.42513E-03   -0.15337E-02  5288   0.155E+00    0.348E-01
DAV:   7    -0.367534472876E+03    0.37152E-03   -0.45918E-03  5304   0.890E-01    0.140E-01
DAV:   8    -0.367534624199E+03   -0.15132E-03   -0.11428E-03  4952   0.400E-01    0.121E-01
DAV:   9    -0.367534424115E+03    0.20008E-03   -0.57153E-04  4904   0.342E-01    0.200E-02
DAV:  10    -0.367534439613E+03   -0.15498E-04   -0.17427E-04  4408   0.109E-01    0.166E-02
DAV:  11    -0.367534437886E+03    0.17269E-05   -0.69628E-06  2440   0.375E-02
   1 F= -.36753444E+03 E0= -.36753444E+03  d E =-.363874E-20

Tl2V8O21, as DFT relaxed it:
C2/m; a 15.089, b 3.545, c 14.889, α 90.0, β 90.2, γ 90.0
Tl 4i 0.527 0.000 0.313
V 4i 0.831 0.000 0.476
V 4i 0.909 0.000 0.075
V 4i 0.687 0.000 0.072
V 4i 0.809 0.000 0.269
O 4i 0.593 0.500 0.449
O 4i 0.664 0.000 0.742
O 4i 0.806 0.000 0.966
O 4i 0.609 0.000 0.143
O 4i 0.618 0.000 0.951
O 4i 0.786 0.500 0.685
O 4i 0.790 0.500 0.470
O 4i 0.885 0.000 0.373
O 2a 0.000 0.000 0.000
O 4i 0.784 0.000 0.141
O 4i 0.548 0.500 0.827
Tl has 9 O at 2.83–2.99 Å; V has 5 O at 1.58–2.12 Å, not counting any longer bonds.

The relaxation of Tl2V8O21 on the coarser k-mesh, printed by the script:
step   energy/eV  volume/Å³  force/(eV/Å)  pressure/GPa  cycles
   1  -427.03371    405.804        1.0043        -3.307      11
   2  -427.05652    398.486        0.9843        -2.319      13
   3  -427.11913    396.251        0.1771         0.354      13
   4  -427.12686    399.271        0.1966         0.233      14
   5  -427.13526    398.218          0.02         -0.07      12

VASP's OSZICAR for Tl2V8O21, on the final 7×3×2 k-mesh:
       N       E                     dE             d eps       ncg     rms          rms(c)
DAV:   1    -0.429258584109E+03   -0.42926E+03   -0.79190E+00 12976   0.393E+01    0.108E+01
DAV:   2    -0.430170482045E+03   -0.91190E+00   -0.11792E+01 13736   0.583E+01    0.160E+01
DAV:   3    -0.427124286966E+03    0.30462E+01   -0.36024E+00 13688   0.409E+01    0.163E+00
DAV:   4    -0.427167699460E+03   -0.43412E-01   -0.78656E-01 14232   0.621E+00    0.121E+00
DAV:   5    -0.427161030579E+03    0.66689E-02   -0.79800E-02 13904   0.419E+00    0.875E-01
DAV:   6    -0.427161491426E+03   -0.46085E-03   -0.25526E-02 13704   0.173E+00    0.636E-01
DAV:   7    -0.427158611737E+03    0.28797E-02   -0.68557E-03 13728   0.109E+00    0.365E-01
DAV:   8    -0.427157875514E+03    0.73622E-03   -0.27035E-03 13688   0.578E-01    0.212E-01
DAV:   9    -0.427157999255E+03   -0.12374E-03   -0.67911E-04 13336   0.271E-01    0.163E-01
DAV:  10    -0.427157841772E+03    0.15748E-03   -0.34787E-04 12528   0.232E-01    0.957E-02
DAV:  11    -0.427157815119E+03    0.26653E-04   -0.13444E-04 11072   0.903E-02    0.677E-02
DAV:  12    -0.427157800514E+03    0.14605E-04   -0.25483E-05  7448   0.658E-02    0.532E-02
DAV:  13    -0.427157785136E+03    0.15378E-04   -0.33126E-05  7384   0.580E-02    0.298E-02
DAV:  14    -0.427157785101E+03    0.34517E-07   -0.42206E-05  7496   0.526E-02
   1 F= -.42715779E+03 E0= -.42715779E+03  d E =-.387439E-34

K3Tl2V3O12, as DFT relaxed it:
C2/c; a 13.417, b 13.681, c 7.121, α 90.0, β 112.4, γ 90.0
K 4e 0.500 0.503 0.750
K 4e 0.500 0.227 0.250
K 4b 0.500 0.000 0.000
Tl 8f 0.771 0.158 0.851
V 8f 0.758 0.102 0.367
V 4e 0.500 0.763 0.250
O 8f 0.447 0.689 0.042
O 8f 0.824 0.837 0.092
O 8f 0.365 0.074 0.154
O 8f 0.828 0.995 0.375
O 8f 0.593 0.161 0.714
O 8f 0.753 0.826 0.658
K has 6 or 8 O at 2.64–3.19 Å; Tl has 6 O at 2.20–2.32 Å; V has 4 O at 1.65–1.77 Å.

The relaxation of K3Tl2V3O12 on the coarser k-mesh, printed by the script:
step   energy/eV  volume/Å³  force/(eV/Å)  pressure/GPa  cycles
   1  -578.21488    628.987        0.6371        -2.829      11
   2  -578.37219     616.48        0.6662        -1.933      12
   3  -578.46102    602.118         0.078         0.442      12
   4  -578.47297    604.505        0.0682        -0.163      12
   5  -578.47736      604.4        0.0171        -0.011      13

VASP's OSZICAR for K3Tl2V3O12, on the final 4×3×3 k-mesh:
       N       E                     dE             d eps       ncg     rms          rms(c)
DAV:   1    -0.579185529825E+03   -0.57919E+03   -0.74025E+00 11120   0.230E+01    0.635E+00
DAV:   2    -0.579173609809E+03    0.11920E-01   -0.29093E+00 11480   0.271E+01    0.673E+00
DAV:   3    -0.578475599380E+03    0.69801E+00   -0.67184E-01 11008   0.163E+01    0.141E+00
DAV:   4    -0.578475903715E+03   -0.30434E-03   -0.96003E-02 11800   0.206E+00    0.696E-01
DAV:   5    -0.578476077967E+03   -0.17425E-03   -0.17772E-02 11728   0.946E-01    0.303E-01
DAV:   6    -0.578476130560E+03   -0.52593E-04   -0.31885E-03 11352   0.680E-01    0.170E-01
DAV:   7    -0.578476018393E+03    0.11217E-03   -0.78986E-04 11136   0.399E-01    0.873E-02
DAV:   8    -0.578476008516E+03    0.98770E-05   -0.13817E-04  8696   0.148E-01    0.463E-02
DAV:   9    -0.578476006665E+03    0.18503E-05   -0.35104E-05  5544   0.564E-02
   1 F= -.57847601E+03 E0= -.57847601E+03  d E =-.220988-108

AgAu3, as DFT relaxed it:
Pm-3m; a 4.096, b 4.096, c 4.096, α 90.0, β 90.0, γ 90.0
Ag 1b 0.500 0.500 0.500
Au 3d 0.500 0.000 0.000
Ag has 12 neighbours at 2.90 Å; Au has 12 neighbours at 2.90 Å.

The relaxation of AgAu3 on the coarser k-mesh, printed by the script:
step   energy/eV  volume/Å³  force/(eV/Å)  pressure/GPa  cycles
   1  -167.15879     70.745             0        -3.004       9
   2  -167.17318     69.035             0         0.418      10
   3  -167.17316     69.239             0        -0.021      12
   4   -167.2766     69.239             0        -1.047       9
   5  -167.27827     68.722             0         0.089      11

VASP's OSZICAR for AgAu3, on the final 8×8×8 k-mesh:
       N       E                     dE             d eps       ncg     rms          rms(c)
DAV:   1    -0.167386850330E+03   -0.16739E+03   -0.17818E+00  7376   0.155E+01    0.565E+00
DAV:   2    -0.167282608266E+03    0.10424E+00   -0.45861E-01  8544   0.129E+01    0.521E+00
DAV:   3    -0.167281377935E+03    0.12303E-02   -0.44641E-02  6432   0.260E+00    0.326E+00
DAV:   4    -0.167281195970E+03    0.18196E-03   -0.68194E-03  7600   0.850E-01    0.120E-01
DAV:   5    -0.167281121965E+03    0.74005E-04   -0.65999E-04  7680   0.525E-01    0.584E-02
DAV:   6    -0.167281142162E+03   -0.20197E-04   -0.66281E-05  7968   0.996E-02    0.157E-02
DAV:   7    -0.167281150015E+03   -0.78534E-05   -0.68573E-06  5792   0.330E-02    0.333E-03
DAV:   8    -0.167281151112E+03   -0.10969E-05   -0.29598E-07  3840   0.970E-03
   1 F= -.16728115E+03 E0= -.16727827E+03  d E =-.577187E-02

AgAu7, as DFT relaxed it:
Fm-3m; a 8.198, b 8.198, c 8.198, α 90.0, β 90.0, γ 90.0
Ag 4a 0.000 0.000 0.000
Au 24d 0.000 0.750 0.750
Au 4b 0.500 0.000 0.000
Ag has 12 neighbours at 2.90 Å; Au has 12 neighbours at 2.90 Å.

The relaxation of AgAu7 on the coarser k-mesh, printed by the script:
step   energy/eV  volume/Å³  force/(eV/Å)  pressure/GPa  cycles
   1   -364.7807    142.079             0        -3.927       9
   2  -364.82719    137.881             0          0.44      10
   3  -364.82777    138.293             0         0.064      10
   4   -364.9662    138.293             0        -0.583       9
   5   -364.9672    137.753             0         -0.01      12

VASP's OSZICAR for AgAu7, on the final 7×7×7 k-mesh:
       N       E                     dE             d eps       ncg     rms          rms(c)
DAV:   1    -0.365046591741E+03   -0.36505E+03   -0.37720E+00  5960   0.207E+01    0.110E+01
DAV:   2    -0.364975853191E+03    0.70739E-01   -0.24807E-01  7240   0.578E+00    0.738E+00
DAV:   3    -0.364975884388E+03   -0.31197E-04   -0.77478E-02  7024   0.238E+00    0.598E-01
DAV:   4    -0.364972468645E+03    0.34157E-02   -0.18156E-02  5984   0.212E+00    0.180E-01
DAV:   5    -0.364972555596E+03   -0.86951E-04   -0.12851E-03  6160   0.623E-01    0.843E-02
DAV:   6    -0.364972606649E+03   -0.51053E-04   -0.19907E-04  6088   0.189E-01    0.476E-02
DAV:   7    -0.364972619238E+03   -0.12589E-04   -0.33269E-05  5064   0.786E-02    0.166E-02
DAV:   8    -0.364972622463E+03   -0.32252E-05   -0.17064E-06  2600   0.253E-02    0.346E-03
DAV:   9    -0.364972622603E+03   -0.13969E-06   -0.17347E-06  2432   0.169E-02
   1 F= -.36497262E+03 E0= -.36496720E+03  d E =-.108376E-01

KVO3, as DFT relaxed it:
Pbcm; a 5.114, b 10.578, c 5.612, α 90.0, β 90.0, γ 90.0
K 4d 0.062 0.896 0.750
V 4d 0.472 0.159 0.750
O 4d 0.399 0.518 0.750
O 4d 0.850 0.649 0.750
O 4c 0.587 0.250 0.000
K has 8 O at 2.69–3.05 Å; V has 4 O at 1.64–1.80 Å.

The relaxation of KVO3 on the coarser k-mesh, printed by the script:
step   energy/eV  volume/Å³  force/(eV/Å)  pressure/GPa  cycles
   1  -216.53101    313.256        0.6052        -2.614      12
   2  -216.55846    307.031        0.5983        -2.013      12
   3  -216.58873     301.54        0.0584         0.269      12
   4  -216.59528    303.943        0.1029           0.2      14
   5  -216.59737    303.601         0.007        -0.043      12

VASP's OSZICAR for KVO3, on the final 5×4×2 k-mesh:
       N       E                     dE             d eps       ncg     rms          rms(c)
DAV:   1    -0.217160517379E+03   -0.21716E+03   -0.38063E+00  6968   0.267E+01    0.589E+00
DAV:   2    -0.217344032747E+03   -0.18352E+00   -0.20704E+00  7240   0.354E+01    0.749E+00
DAV:   3    -0.216592611672E+03    0.75142E+00   -0.55094E-01  7064   0.220E+01    0.104E+00
DAV:   4    -0.216597736400E+03   -0.51247E-02   -0.10742E-01  7544   0.240E+00    0.377E-01
DAV:   5    -0.216597935522E+03   -0.19912E-03   -0.56964E-03  7544   0.712E-01    0.203E-01
DAV:   6    -0.216597802739E+03    0.13278E-03   -0.10986E-03  7408   0.432E-01    0.839E-02
DAV:   7    -0.216597790711E+03    0.12028E-04   -0.17427E-04  6392   0.127E-01    0.337E-02
DAV:   8    -0.216597784349E+03    0.63614E-05   -0.35281E-05  5024   0.103E-01    0.127E-02
DAV:   9    -0.216597783501E+03    0.84859E-06   -0.43647E-06  3360   0.512E-02
   1 F= -.21659778E+03 E0= -.21659778E+03  d E =-.485171E-51

V2O5, as DFT relaxed it:
Pmmn (origin choice 1); a 3.535, b 11.566, c 4.216, α 90.0, β 90.0, γ 90.0
V 4e 0.000 0.148 0.889
O 2a 0.000 0.000 0.994
O 4e 0.000 0.147 0.514
O 4e 0.500 0.181 0.997
V has 5 O at 1.58–2.03 Å, not counting any longer bonds.

The relaxation of V2O5 on the coarser k-mesh, printed by the script:
step   energy/eV  volume/Å³  force/(eV/Å)  pressure/GPa  cycles
   1  -155.85503    175.729        0.9727        -3.795      15
   2  -155.86744    172.226        0.9131        -2.749      12
   3  -155.90783    172.541        0.1343        -0.494      11
   4  -155.90942    172.877        0.0607         0.058      11
   5  -155.90987    172.377        0.0052         0.057      11

VASP's OSZICAR for V2O5, on the final 7×6×2 k-mesh:
       N       E                     dE             d eps       ncg     rms          rms(c)
DAV:   1    -0.158301803258E+03   -0.15830E+03   -0.45096E+00  8788   0.593E+01    0.116E+01
DAV:   2    -0.159094814150E+03   -0.79301E+00   -0.78176E+00  9104   0.843E+01    0.172E+01
DAV:   3    -0.155965809330E+03    0.31290E+01   -0.21914E+00  8960   0.609E+01    0.176E+00
DAV:   4    -0.155945666396E+03    0.20143E-01   -0.49164E-01  8984   0.554E+00    0.154E+00
DAV:   5    -0.155911245896E+03    0.34420E-01   -0.35997E-02  9384   0.472E+00    0.422E-01
DAV:   6    -0.155918913636E+03   -0.76677E-02   -0.24301E-02  9376   0.315E+00    0.794E-01
DAV:   7    -0.155912244174E+03    0.66695E-02   -0.54821E-03  9216   0.226E+00    0.275E-01
DAV:   8    -0.155912257787E+03   -0.13613E-04   -0.10533E-03  9008   0.287E-01    0.192E-01
DAV:   9    -0.155912004267E+03    0.25352E-03   -0.26093E-04  8936   0.331E-01    0.113E-01
DAV:  10    -0.155911959353E+03    0.44914E-04   -0.56704E-05  8056   0.787E-02    0.891E-02
DAV:  11    -0.155911887159E+03    0.72194E-04   -0.10225E-04  8716   0.196E-01    0.266E-02
DAV:  12    -0.155911883775E+03    0.33838E-05   -0.13368E-05  5008   0.463E-02
   1 F= -.15591188E+03 E0= -.15591188E+03  d E =-.620285E-29
